# A shear to the peak of the stress for S8: In4TeCl16

Its self-consistent runs, the preliminary ones and those for corrections included. Energies and band edges depend on the cutoff and k-points, and different programs and functionals share no zero. A gap that is reported also takes in k-points off these meshes
| Program | Functional | Cutoff (eV) | Cell | Å³/atom | k-points | Energy (eV) | Band edges on its mesh (eV) | Pressure (GPa) | Largest force (eV/Å) |
| --- | --- | --- | --- | --- | --- | --- | --- | --- | --- |
| Our DFT code | r2scan+rvv10 | 500 | In8Te2Cl32 | 30.026 | 6 | −93568.44368 | 1.3574 4.7645 | 0.000 | 0.0015 |
| Our DFT code | r2scan+rvv10 | 500 | In8Te2Cl32 | 30.026 | 13 | −93568.44367 | 1.3574 4.7194 | 0.000 | 0.0015 |
| Our DFT code | r2scan+rvv10 | 500 | In8Te2Cl32 | 30.026 | 11 | −93568.44189 | 1.3579 4.7587 | 0.002 | 0.0011 |
| Our DFT code | r2scan+rvv10 | 500 | In8Te2Cl32 | 30.326 | 11 | −93568.43056 | 1.2705 4.6709 | −0.142 | 0.0020 |
| Our DFT code | r2scan+rvv10 | 500 | In8Te2Cl32 | 30.326 | 11 | −93568.42956 | 1.2489 4.6554 | −0.153 | 0.0018 |
| Our DFT code | r2scan+rvv10 | 500 | In8Te2Cl32 | 30.326 | 11 | −93568.43621 | 1.2601 4.6839 | −0.065 | 0.0007 |
| Our DFT code | r2scan+rvv10 | 500 | In8Te2Cl32 | 30.026 | 11 | −93568.43882 | 1.3574 4.7580 | 0.001 | 0.0003 |
| Our DFT code | r2scan+rvv10 | 500 | In8Te2Cl32 | 30.026 | 11 | −93568.44022 | 1.3579 4.7573 | 0.001 | 0.0013 |
| Our DFT code | r2scan+rvv10 | 500 | In8Te2Cl32 | 30.026 | 11 | −93568.41589 | 1.3581 4.7585 | 0.023 | 0.0006 |
| Our DFT code | r2scan+rvv10 | 500 | In8Te2Cl32 | 30.135 | 11 | −93568.41750 | 1.3209 4.7316 | −0.002 | 0.0005 |
| Our DFT code | r2scan+rvv10 | 500 | In8Te2Cl32 | 30.281 | 11 | −93568.41573 | 1.2736 4.6877 | −0.045 | 0.0013 |
| Our DFT code | r2scan+rvv10 | 500 | In8Te2Cl32 | 30.120 | 11 | −93568.44029 | 1.3260 4.7310 | −0.022 | 0.0013 |
| Our DFT code | r2scan+rvv10 | 500 | In8Te2Cl32 | 29.988 | 11 | −93568.44247 | 1.3722 4.7670 | 0.013 | 0.0014 |
| Our DFT code | r2scan+rvv10 | 500 | In8Te2Cl32 | 30.035 | 11 | −93568.44289 | 1.3561 4.7533 | −0.002 | 0.0025 |
| Our DFT code | r2scan+rvv10 | 500 | In8Te2Cl32 | 30.081 | 11 | −93568.43288 | 1.3393 4.7453 | −0.003 | 0.0009 |
| Our DFT code | r2scan+rvv10 | 500 | In8Te2Cl32 | 30.066 | 11 | −93568.43290 | 1.3441 4.7485 | 0.000 | 0.0006 |
| Our DFT code | r2scan+rvv10 | 500 | In8Te2Cl32 | 30.208 | 11 | −93568.40605 | 1.2991 4.7073 | −0.024 | 0.0007 |
| Our DFT code | r2scan+rvv10 | 500 | In8Te2Cl32 | 30.136 | 11 | −93568.42967 | 1.3213 4.7277 | −0.021 | 0.0017 |
| Our DFT code | r2scan+rvv10 | 500 | In8Te2Cl32 | 29.997 | 11 | −93568.43292 | 1.3699 4.7653 | 0.015 | 0.0015 |
| Our DFT code | r2scan+rvv10 | 500 | In8Te2Cl32 | 30.055 | 11 | −93568.43370 | 1.3505 4.7501 | −0.001 | 0.0022 |
| Our DFT code | r2scan+rvv10 | 500 | In8Te2Cl32 | 30.101 | 11 | −93568.42585 | 1.3324 4.7401 | −0.002 | 0.0013 |
| Our DFT code | r2scan+rvv10 | 500 | In8Te2Cl32 | 30.181 | 11 | −93568.40492 | 1.3042 4.7190 | −0.002 | 0.0020 |
| Our DFT code | r2scan+rvv10 | 500 | In8Te2Cl32 | 30.175 | 11 | −93568.40514 | 1.3046 4.7200 | 0.001 | 0.0008 |
| Our DFT code | r2scan+rvv10 | 500 | In8Te2Cl32 | 30.184 | 11 | −93568.40808 | 1.2947 4.7102 | 0.005 | 0.0010 |
| Our DFT code | r2scan+rvv10 | 500 | In8Te2Cl32 | 30.260 | 11 | −93568.42448 | 1.2719 4.6950 | −0.021 | 0.0008 |
| Our DFT code | r2scan+rvv10 | 500 | In8Te2Cl32 | 30.170 | 11 | −93568.42675 | 1.3034 4.7182 | −0.002 | 0.0020 |
| Our DFT code | r2scan+rvv10 | 500 | In8Te2Cl32 | 30.165 | 11 | −93568.42683 | 1.3050 4.7189 | −0.001 | 0.0016 |
